# Phonons of YGaB2O6 in DFT: Y3Ga5B8O24

Calculated with VASP (r²SCAN+rVV10) and phonopy.

## The displacements

| Run | Atom | Displacement (Å) | Energy above the undisplaced cell (meV) | Restoring force over displacement (eV/Å²) | Electronic steps |
| --- | --- | --- | --- | --- | --- |
| 1 | B 1 | 0.0000 −0.0094 0.0177 | 4.08 | 23.850 | 16 |
| 2 | O 17 | 0.0100 0.0173 0.0000 | 3.69 | 23.068 | 15 |
| 3 | O 17 | −0.0100 0.0173 0.0000 | 2.78 | 17.696 | 15 |
| 4 | O 17 | 0.0000 −0.0094 0.0177 | 1.05 | 6.773 | 17 |
| 5 | Ga 65 | 0.0000 −0.0094 0.0177 | 2.76 | 16.963 | 17 |
| 6 | Y 73 | 0.0000 −0.0094 0.0177 | 2.25 | 14.307 | 12 |
| 7 | B 1 | 0.0000 0.0094 −0.0177 | 4.36 | 23.873 | 18 |
| 8 | O 17 | −0.0100 −0.0173 0.0000 | 4.44 | 23.252 | 23 |
| 9 | O 17 | 0.0100 −0.0173 0.0000 | 3.10 | 17.874 | 12 |
| 10 | O 17 | 0.0000 0.0094 −0.0177 | 0.57 | 6.769 | 21 |
| 11 | Ga 65 | 0.0000 0.0094 −0.0177 | 2.92 | 16.928 | 20 |
| 12 | Y 73 | 0.0000 0.0094 −0.0177 | 2.38 | 14.289 | 19 |

## The run that the report quotes

```
DAV:  12    -0.873238755206E+03   -0.27059E-04   -0.10238E-04   784   0.246E-02    0.110E-01
DAV:  13    -0.873238741966E+03    0.13239E-04   -0.29743E-06   576   0.265E-02    0.114E-01
DAV:  14    -0.873238746373E+03   -0.44064E-05   -0.36258E-06   576   0.220E-02    0.111E-01
DAV:  15    -0.873238755962E+03   -0.95895E-05   -0.11229E-04   848   0.154E-01    0.869E-02
DAV:  16    -0.873238979759E+03   -0.22380E-03   -0.14668E-04  1072   0.734E-02    0.803E-02
DAV:  17    -0.873238984663E+03   -0.49043E-05   -0.37005E-05   632   0.181E-02    0.866E-02
DAV:  18    -0.873238983844E+03    0.81924E-06   -0.44736E-06   600   0.931E-03
   1 F= -.87323898E+03 E0= -.87323898E+03  d E =-.383574E-31
```

```
  FREE ENERGIE OF THE ION-ELECTRON SYSTEM (eV)
  ---------------------------------------------------
  free  energy   TOTEN  =      -873.23898384 eV

  energy  without entropy=     -873.23898384  energy(sigma->0) =     -873.23898384
 POSITION                                       TOTAL-FORCE (eV/Angst)
 -----------------------------------------------------------------------------------
      0.00000      0.00940      4.01192         0.008016     -0.457340      0.302668
      2.37544      4.11438      4.02957         0.004641      0.007415      0.005674
     -2.37544      4.11438      4.02957        -0.003857      0.011296      0.005599
     -0.00000      8.22876      4.02957        -0.002171      0.000087      0.006196
      0.00000     -2.74292      9.17993        -0.000419      0.001453      0.003365
      2.37544      1.37146      9.17993        -0.001008     -0.001279      0.004955
     -2.37544      1.37146      9.17993         0.001174     -0.001575      0.004913
     -0.00000      5.48584      9.17993        -0.000479      0.000122      0.004691
     -0.00000      5.48583      1.12078         0.000608      0.004810     -0.005862
      2.37544      9.60021      1.12078        -0.005808      0.002577     -0.008245
     -2.37544      9.60021      1.12078         0.010214      0.000069     -0.005792
      0.00000     13.71459      1.12078        -0.003898     -0.000556     -0.002576
     -0.00000      2.74292      6.27114         0.010870     -0.001176     -0.001086
      2.37544      6.85729      6.27114         0.008912      0.002712     -0.011039
     -2.37544      6.85729      6.27114        -0.018320     -0.002432     -0.004565
      0.00000     10.97167      6.27114        -0.000281      0.003618     -0.004927
     -1.00683      4.24163      3.97810         0.011704      0.007722     -0.009606
      1.36861      8.35601      3.97810         0.016470      0.022715     -0.004915
     -3.38226      8.35601      3.97810         0.031017      0.057472     -0.098807
     -1.00683     12.47038      3.97810         0.005246      0.006548     -0.008760
     -1.00683      1.49871      9.12845         0.006877      0.015616     -0.006529
      1.36861      5.61309      9.12845         0.010061      0.015283     -0.004953
     -3.38226      5.61309      9.12845         0.010514      0.014493     -0.003349
     -1.00683      9.72747      9.12845         0.009668      0.015832     -0.005736
      1.80134      2.86550      3.97810         0.001291     -0.018747     -0.009836
      4.17677      6.97988      3.97810         0.051910      0.174592     -0.107185
     -0.57410      6.97988      3.97810         0.007352     -0.012658     -0.007756
      1.80134     11.09425      3.97810         0.015013     -0.026713     -0.002896
      1.80134      0.12258      9.12845         0.009726     -0.015800     -0.003850
      4.17677      4.23696      9.12845         0.008502     -0.016115     -0.003887
     -0.57410      4.23696      9.12845         0.007625     -0.013985     -0.006576
      1.80134      8.35134      9.12845         0.008123     -0.015082     -0.004427
     -0.79451      1.12162      3.97810        -0.097823      0.184648     -0.105662
      1.58093      5.23600      3.97810        -0.020122     -0.003177     -0.006761
     -3.16995      5.23600      3.97810        -0.006691     -0.009825     -0.009830
     -0.79451      9.35038      3.97810        -0.015164      0.000219     -0.007375
     -0.79451     -1.62129      9.12845        -0.018230     -0.000798     -0.003151
      1.58093      2.49308      9.12845        -0.015496      0.000618     -0.006027
     -3.16995      2.49308      9.12845        -0.017766      0.001794     -0.005416
     -0.79451      6.60746      9.12845        -0.018129      0.000401     -0.004838
      0.79451      4.36421      1.17226         0.016827     -0.005707      0.008478
      3.16995      8.47859      1.17226         0.021913      0.002269      0.011611
     -1.58093      8.47859      1.17226         0.012573      0.002222      0.007784
      0.79451     12.59297      1.17226         0.018882     -0.001552      0.005694
      0.79451      1.62129      6.32262         0.013857      0.006187      0.003540
      3.16995      5.73567      6.32262         0.011788     -0.003916      0.012252
     -1.58093      5.73567      6.32262         0.022386     -0.004101      0.005942
      0.79451      9.85005      6.32262         0.019220     -0.001026      0.004372
     -1.80134      2.62034      1.17226        -0.005592      0.012953      0.009740
      0.57410      6.73471      1.17226        -0.012069      0.012202      0.004029
     -4.17677      6.73471      1.17226        -0.005466      0.020179      0.003570
     -1.80134     10.84909      1.17226        -0.010903      0.013537      0.005697
     -1.80134     -0.12258      6.32262        -0.015137      0.025282      0.004505
      0.57410      3.99180      6.32262        -0.010289      0.013805      0.006191
     -4.17677      3.99180      6.32262        -0.006835      0.009356      0.008443
     -1.80134      8.10617      6.32262        -0.004887      0.018902      0.002795
      1.00683      1.24421      1.17226        -0.016776     -0.014852      0.013859
      3.38226      5.35858      1.17226        -0.008940     -0.017445      0.002774
     -1.36861      5.35858      1.17226        -0.010061     -0.016282      0.006905
      1.00683      9.47296      1.17226        -0.004962     -0.013705      0.008243
      1.00683     -1.49871      6.32262         0.004834     -0.016656      0.016362
      3.38226      2.61566      6.32262        -0.008497     -0.014577      0.007592
     -1.36861      2.61566      6.32262        -0.013361     -0.021765     -0.005444
      1.00683      6.73004      6.32262        -0.013248     -0.015120      0.006827
      0.00000      0.00000      0.00000        -0.000015     -0.004471     -0.009374
      2.37544      4.11438      0.00000         0.002140      0.002846     -0.003244
     -2.37544      4.11438      0.00000        -0.000389      0.003041     -0.002156
      0.00000      8.22875      0.00000         0.000770     -0.001495     -0.003363
      0.00000     -2.74292      5.15036        -0.002153      0.044240     -0.012610
      2.37544      1.37146      5.15036        -0.000494     -0.000105      0.008779
     -2.37544      1.37146      5.15036        -0.022935     -0.011306      0.025895
      0.00000      5.48584      5.15036         0.000678      0.001828      0.004260
      0.00000      2.74292      2.57518         0.007088      0.044567     -0.020682
      2.37544      6.85730      2.57518         0.010546     -0.016231      0.017403
     -2.37544      6.85730      2.57518         0.002175     -0.011016      0.003510
      0.00000     10.97167      2.57518        -0.002901      0.003733      0.001232
      0.00000      0.00000      7.72554         0.000872     -0.006140     -0.019847
      2.37544      4.11438      7.72554         0.001255      0.002304     -0.003883
     -2.37544      4.11438      7.72554        -0.002466      0.004773     -0.001524
      0.00000      8.22875      7.72554         0.000706     -0.001612     -0.001998
 -----------------------------------------------------------------------------------
    total drift:                               -0.001634      0.000481     -0.001858
```

## Frequencies at the wave vectors that the supercell holds, in THz

(0.500, 0.000, 0.500): 1.92 3.55 4.22 4.57 5.80 6.30 6.84 7.29 7.60 7.91 9.37 9.66 10.86 11.21 11.97 12.21 12.65 13.18 18.61 18.82 19.51 20.02 22.11 22.23 28.27 28.33 36.81 37.50 37.97 40.42

(0.500, 0.500, 0.500): 3.14 3.58 4.41 4.71 5.60 5.70 7.05 7.14 7.98 8.23 8.59 9.31 10.75 10.79 11.37 12.44 13.07 13.30 18.47 18.90 19.68 20.30 22.10 22.18 28.28 28.34 36.73 37.71 38.92 39.79

(0.000, 0.000, 0.500): 3.30 3.30 3.60 3.60 5.67 5.97 5.97 6.31 7.96 7.96 8.48 9.50 10.29 10.29 11.56 11.56 13.44 14.54 19.39 19.39 20.00 20.00 23.19 23.76 28.29 28.36 36.42 36.42 37.00 37.00

Further known sources of error: the mesh of k-points or wave vectors.
